# A search for the first reaction for F1-1: Er3Bi8Sb

Its self-consistent runs, the preliminary ones and those for corrections included. Energies and band edges depend on the cutoff and k-points, and different programs and functionals share no zero
| Program | Functional | Cutoff (eV) | Cell | Å³/atom | k-points | Energy (eV) | Pressure (GPa) | Largest force (eV/Å) |
| --- | --- | --- | --- | --- | --- | --- | --- | --- |
| VASP | r2scan+rvv10 (spin, 4f in the core) | 500 | Bi2Er3Sb1 | 29.958 | 7 | −249.05694 |  | 0.0378 |
| VASP | r2scan+rvv10 (4f in the core) | 600 | Bi2Er3Sb1 | 29.609 | 10 | −248.98572 | −0.036 | 0.0053 |
| VASP | r2scan+rvv10 (spin, 4f in the core) | 500 | Bi2Er3Sb1 | 29.609 | 19 | −248.99784 |  | 0.0073 |
| VASP | r2scan+rvv10 (4f in the core) | 500 | Bi2Er3Sb1 | 29.609 | 19 | −248.99785 |  | 0.0073 |
| VASP | r2scan+rvv10 (4f in the core) | 600 | Bi2Er3Sb1 | 29.609 | 31 | −248.99803 | −0.026 | 0.0020 |
| VASP | r2scan+rvv10 (spin, 4f in the core) | 500 | Er1Bi1 | 30.488 | 8 | −93.61970 |  | 0.0000 |
| VASP | r2scan+rvv10 (4f in the core) | 600 | Er1Bi1 | 30.141 | 20 | −93.66383 | −0.021 | 0.0000 |
| VASP | r2scan+rvv10 (spin, 4f in the core) | 500 | Er1Bi1 | 30.141 | 35 | −93.65984 |  | 0.0000 |
| VASP | r2scan+rvv10 (4f in the core) | 500 | Er1Bi1 | 30.141 | 35 | −93.65984 |  | 0.0000 |
| VASP | r2scan+rvv10 (4f in the core) | 600 | Er1Bi1 | 30.141 | 72 | −93.66587 | −0.040 | 0.0000 |
| VASP | r2scan+rvv10 (spin, 4f in the core) | 500 | Er5Sb4Bi1 | 29.444 | 5 | −340.25155 |  | 0.0893 |
| VASP | r2scan+rvv10 (4f in the core) | 600 | Er5Sb4Bi1 | 28.896 | 5 | −340.28909 | 0.014 | 0.0176 |
| VASP | r2scan+rvv10 (spin, 4f in the core) | 500 | Er5Sb4Bi1 | 28.896 | 14 | −340.37995 |  | 0.0302 |
| VASP | r2scan+rvv10 (4f in the core) | 500 | Er5Sb4Bi1 | 28.896 | 14 | −340.37995 |  | 0.0311 |
| VASP | r2scan+rvv10 (4f in the core) | 600 | Er5Sb4Bi1 | 28.896 | 24 | −340.35257 | −0.043 | 0.0106 |
| VASP | r2scan+rvv10 (spin, 4f in the core) | 500 | Bi1Er3Sb2 | 29.564 | 7 | −217.06347 |  | 0.0416 |
| VASP | r2scan+rvv10 (4f in the core) | 600 | Bi1Er3Sb2 | 29.068 | 10 | −216.99474 | 0.002 | 0.0042 |
| VASP | r2scan+rvv10 (spin, 4f in the core) | 500 | Bi1Er3Sb2 | 29.068 | 19 | −217.00798 |  | 0.0073 |
| VASP | r2scan+rvv10 (4f in the core) | 500 | Bi1Er3Sb2 | 29.068 | 19 | −217.00798 |  | 0.0074 |
| VASP | r2scan+rvv10 (4f in the core) | 600 | Bi1Er3Sb2 | 29.068 | 31 | −217.00690 | 0.011 | 0.0025 |
| VASP | r2scan+rvv10 (spin, 4f in the core) | 500 | Sb5Bi1Er6 | 29.317 | 9 | −402.10386 |  | 0.0382 |
| VASP | r2scan+rvv10 (4f in the core) | 600 | Sb5Bi1Er6 | 28.767 | 10 | −402.07844 | 0.006 | 0.0062 |
| VASP | r2scan+rvv10 (spin, 4f in the core) | 500 | Sb5Bi1Er6 | 28.767 | 30 | −402.00353 |  | 0.0051 |
| VASP | r2scan+rvv10 (4f in the core) | 500 | Sb5Bi1Er6 | 28.767 | 30 | −402.00353 |  | 0.0047 |
| VASP | r2scan+rvv10 (4f in the core) | 600 | Sb5Bi1Er6 | 28.767 | 46 | −402.02012 | 0.119 | 0.0071 |
| VASP | r2scan+rvv10 (spin) | 500 | Al10O16 | 9.125 | 8 | −240.58110 |  | 0.3450 |
| VASP | r2scan+rvv10 (spin) | 600 | Al10O16 | 9.067 | 8 | −240.60409 | 0.070 | 0.0062 |
| VASP | r2scan+rvv10 | 500 | Al10O16 | 9.067 | 10 | −240.20854 |  | 0.4591 |
| VASP | r2scan+rvv10 (spin) | 500 | Al10O16 | 9.067 | 10 | −240.61187 |  | 0.0062 |
| VASP | r2scan+rvv10 (spin) | 500 | Al10O16 | 9.067 | 10 | −240.59540 |  | 0.0713 |
| VASP | r2scan+rvv10 (spin) | 500 | Al10O16 | 9.067 | 18 | −240.59589 |  | 0.0715 |
| VASP | r2scan+rvv10 (spin) | 600 | Al10O16 | 9.067 | 24 | −240.60616 | 0.078 | 0.0064 |
| VASP | r2scan+rvv10 (spin) | 500 | Al4O6 | 8.514 | 13 | −95.09788 |  | 0.0294 |
| VASP | r2scan+rvv10 | 600 | Al4O6 | 8.441 | 10 | −95.10422 | 0.030 | 0.0027 |
| VASP | r2scan+rvv10 | 600 | Al4O6 | 8.441 | 32 | −95.10554 | 0.064 | 0.0028 |
| VASP | r2scan+rvv10 (spin) | 500 | Al4O6 | 9.364 | 20 | −94.79500 |  | 0.0631 |
| VASP | r2scan+rvv10 | 600 | Al4O6 | 9.300 | 13 | −94.79479 | 0.026 | 0.0050 |
| VASP | r2scan+rvv10 | 600 | Al4O6 | 9.300 | 69 | −94.79678 | 0.013 | 0.0050 |
| VASP | r2scan+rvv10 (spin) | 500 | Al16O24 | 8.998 | 8 | −379.15759 |  | 0.0680 |
| VASP | r2scan+rvv10 | 600 | Al16O24 | 8.921 | 6 | −379.18509 | −0.020 | 0.0148 |
| VASP | r2scan+rvv10 | 600 | Al16O24 | 8.921 | 18 | −379.18873 | 0.034 | 0.0150 |
| VASP | r2scan+rvv10 (spin, 4f in the core) | 500 | Er12Al20O48 | 10.650 | 3 | −1107.74631 |  | 0.0546 |
| VASP | r2scan+rvv10 (4f in the core) | 600 | Er12Al20O48 | 10.553 | 3 | −1107.78748 | −0.002 | 0.0011 |
| VASP | r2scan+rvv10 (4f in the core) | 600 | Er12Al20O48 | 10.553 | 4 | −1107.78751 | 0.042 | 0.0022 |
